# Thermodynamic integration for S1: Tl2GaRhF6

Its self-consistent runs, the preliminary ones and those for corrections included. Energies and band edges depend on the cutoff and k-points, and different programs and functionals share no zero
| Program | Functional | Cutoff (eV) | Cell | Å³/atom | k-points | Energy (eV) | Pressure (GPa) | Largest force (eV/Å) |
| --- | --- | --- | --- | --- | --- | --- | --- | --- |
| VASP | r2scan+rvv10 | 600 | Tl8Ga4Rh4F24 | 15.462 | 19 | −708.42853 | −0.071 | 0.0486 |
| VASP | r2scan+rvv10 | 600 | Tl16Ga8Rh8F48 | 26.635 | 6 | −1387.37624 | −1.826 | 6.0223 |
| VASP | r2scan+rvv10 | 600 | Tl16Ga8Rh8F48 | 22.934 | 6 | −1382.05924 | −1.675 | 4.3472 |
| VASP | r2scan+rvv10 | 600 | Tl16Ga8Rh8F48 | 27.061 | 6 | −1383.79645 | −1.910 | 3.9953 |
| VASP | r2scan+rvv10 | 600 | Tl16Ga8Rh8F48 | 15.529 | 6 | −1413.05866 | 0.159 | 2.3250 |
| VASP | r2scan+rvv10 | 600 | Tl16Ga8Rh8F48 | 24.168 | 6 | −1380.12943 | −0.505 | 4.3256 |
| VASP | r2scan+rvv10 | 600 | Tl16Ga8Rh8F48 | 21.997 | 6 | −1385.23766 | −0.646 | 4.8683 |
| VASP | r2scan+rvv10 | 600 | Tl16Ga8Rh8F48 | 18.517 | 6 | −1397.09697 | −1.510 | 4.4313 |
| VASP | r2scan+rvv10 | 600 | Tl16Ga8Rh8F48 | 16.224 | 6 | −1406.01560 | −0.772 | 3.2834 |
| VASP | r2scan+rvv10 | 600 | Tl16Ga8Rh8F48 | 21.673 | 6 | −1389.82572 | −1.229 | 6.9993 |
| VASP | r2scan+rvv10 | 600 | Tl16Ga8Rh8F48 | 16.826 | 6 | −1407.26923 | −2.084 | 3.9460 |
| VASP | r2scan+rvv10 | 600 | Tl16Ga8Rh8F48 | 16.114 | 6 | −1412.38910 | −1.474 | 2.3622 |
| VASP | r2scan+rvv10 | 600 | Tl16Ga8Rh8F48 | 15.804 | 6 | −1409.48932 | 0.870 | 3.6111 |
| VASP | r2scan+rvv10 | 600 | Tl16Ga8Rh8F48 | 17.764 | 6 | −1395.99715 | −1.216 | 3.3455 |
